# Charges and bonding: NaZn2AsSe, polymorph S306

Calculated with VASP (r²SCAN+rVV10, r²SCAN and HSE06).

The nominal charges in NaZn2AsSe are Na +1, Zn +2, As -3 and Se -2.

Charges and bonding of NaZn2AsSe in polymorph S306
Structure: S306 (R3m), 15 atoms
Method: Bader basins of the density in r²SCAN with rVV10, by critic2

Bader charges (e) and basin volumes (Å³), as each element's mean (± is the change with lighter settings and to HSE06, and at least 0.01)
Na: +0.85 ± 0.01, nominal charge +1, volume 9.5
Zn: +0.61 ± 0.03, nominal charge +2, volume 15.7, sites from +0.48 to +0.73
As: -1.01 ± 0.03, nominal charge -3, volume 30.2, sites from -1.03 to -0.99
Se: -1.06 ± 0.02, nominal charge -2, volume 34.8, sites from -1.08 to -1.03
Nominal charges are assumed with the formula, for every polymorph alike, and need not be this structure's oxidation states

Hirshfeld charges (e), as each element's mean
Na +0.14, Zn +0.18, As -0.23, Se -0.28

Least density on the line between neighbours (e/Å³), as a mean, with their mean distance and the ELF there
Zn–As: 0.47 at 2.40 Å, ELF 0.45
Zn–Se: 0.35 at 2.56 Å, ELF 0.30
Na–Se: 0.07 at 3.03 Å, ELF 0.03
Na–As: 0.07 at 3.08 Å, ELF 0.03
Na–Zn: 0.05 at 3.25 Å, ELF 0.02

Range of the smooth density's electrostatic energy at the nuclei, among each element's sites (eV; not core levels: no exchange, correlation or one-centre terms)
Na 0.24, Zn 0.40, As 0.11, Se 0.53

Wall time and hardware
Rough PBE steps, only to start the orbitals (for the charges), in VASP at 600 eV, 15 atoms of S306 (R3m), 16 k-points, 92 bands: 46 s on 16 CPU cores (AMD EPYC)
r²SCAN+rVV10, self-consistent (for the charges), in VASP at 600 eV, 15 atoms of S306 (R3m), 16 k-points, 92 bands: 123 s on 16 CPU cores (AMD EPYC)
r²SCAN+rVV10, ELF of converged orbitals (for the charges), in VASP at 600 eV, 15 atoms of S306 (R3m), 16 k-points, 92 bands: 8 s on 16 CPU cores (AMD EPYC)
Rough PBE steps, only to start the orbitals (for the charges' error bars), in VASP at 500 eV, 15 atoms of S306 (R3m), 7 k-points, 92 bands: 25 s on 16 CPU cores (AMD EPYC)
r²SCAN, self-consistent (for the charges' error bars), in VASP at 500 eV, 15 atoms of S306 (R3m), 7 k-points, 92 bands: 47 s on 16 CPU cores (AMD EPYC)
HSE06, self-consistent from converged r²SCAN orbitals (for the charges' error bars), in VASP at 500 eV, 15 atoms of S306 (R3m), 7 k-points, 90 bands: 2443 s on 16 CPU cores (AMD EPYC)
Bader basins in critic2, 15 atoms of S306 (R3m), grid 72×72×384: 6.6 s with 16 CPU threads (AMD EPYC)
Hirshfeld charges in critic2, 15 atoms of S306 (R3m), grid 72×72×384: 18.3 s with 16 CPU threads (AMD EPYC)
